# Self-consistent phonons for F2-1: Hf8GaMo4

Its self-consistent runs, the preliminary ones and those for corrections included. Energies and band edges depend on the cutoff and k-points, and different programs and functionals share no zero
| Program | Functional | Cutoff (eV) | Cell | Å³/atom | k-points | Energy (eV) | Pressure (GPa) | Largest force (eV/Å) |
| --- | --- | --- | --- | --- | --- | --- | --- | --- |
| Our DFT code | r2scan+rvv10 | 500 | Hf16Mo8Ga2 | 19.035 | 9 | −298994.93718 | −0.249 | 0.1367 |
| Our DFT code | r2scan+rvv10 | 500 | Hf16Mo8Ga2 | 19.043 | 34 | −298994.98847 | −0.007 | 0.0081 |
| Our DFT code | r2scan+rvv10 | 500 | Hf16Mo8Ga2 | 19.043 | 56 | −298994.99569 | −0.010 | 0.0331 |
| Our DFT code | r2scan+rvv10 | 500 | Hf16Mo8Ga2 | 19.043 | 36 | −298994.99075 | 0.059 | 0.0440 |
| Our DFT code | r2scan+rvv10 | 500 | Hf48Mo24Ga6 | 19.478 | 12 | −896974.89059 | −0.761 | 2.9189 |
| Our DFT code | r2scan+rvv10 | 500 | Hf48Mo24Ga6 | 19.478 | 12 | −896975.51787 | −0.906 | 3.0708 |
| Our DFT code | r2scan+rvv10 | 500 | Hf48Mo24Ga6 | 19.478 | 12 | −896974.87542 | −0.767 | 3.4946 |
| Our DFT code | r2scan+rvv10 | 500 | Hf48Mo24Ga6 | 19.478 | 12 | −896974.72362 | −0.665 | 4.2421 |
| Our DFT code | r2scan+rvv10 | 500 | Hf48Mo24Ga6 | 19.478 | 12 | −896974.74645 | −1.534 | 3.3054 |
| Our DFT code | r2scan+rvv10 | 500 | Hf48Mo24Ga6 | 19.478 | 12 | −896976.50348 | −1.010 | 2.4929 |
| Our DFT code | r2scan+rvv10 | 500 | Hf48Mo24Ga6 | 19.478 | 12 | −896975.66932 | −1.268 | 3.1918 |
| Our DFT code | r2scan+rvv10 | 500 | Hf48Mo24Ga6 | 19.478 | 12 | −896974.14631 | −0.968 | 3.0455 |
| Our DFT code | r2scan+rvv10 | 500 | Hf48Mo24Ga6 | 19.478 | 12 | −896975.23476 | −1.211 | 3.2120 |
| Our DFT code | r2scan+rvv10 | 500 | Hf48Mo24Ga6 | 19.478 | 12 | −896974.28621 | −1.051 | 3.0769 |
| Our DFT code | r2scan+rvv10 | 500 | Hf48Mo24Ga6 | 19.478 | 12 | −896974.86399 | −1.887 | 2.8978 |
| Our DFT code | r2scan+rvv10 | 500 | Hf48Mo24Ga6 | 19.478 | 12 | −896973.82020 | −0.542 | 3.1135 |
| Our DFT code | r2scan+rvv10 | 500 | Hf48Mo24Ga6 | 19.478 | 12 | −896974.12237 | −0.769 | 2.8262 |
| Our DFT code | r2scan+rvv10 | 500 | Hf48Mo24Ga6 | 19.478 | 12 | −896975.36627 | −0.970 | 2.9842 |
